# HSE06 under pressure for S1: Ta3Al5Te12N2

Its self-consistent runs, the preliminary ones and those for corrections included. Energies and band edges depend on the cutoff and k-points, and different programs and functionals share no zero. A gap that is reported also takes in k-points off these meshes
| Program | Functional | Cutoff (eV) | Cell | Å³/atom | k-points | Energy (eV) | Band edges on its mesh (eV) | Pressure (GPa) | Largest force (eV/Å) |
| --- | --- | --- | --- | --- | --- | --- | --- | --- | --- |
| Our DFT code | r2scan+rvv10 | 500 | Al10Ta6N4Te24 | 29.843 | 19 | −234438.25971 | 7.0267 7.2372 | −0.090 | 0.0020 |
| Our DFT code | r2scan+rvv10 | 500 | Al10Ta6N4Te24 | 30.143 | 19 | −234438.21342 | 6.9050 7.1258 | −0.433 | 0.0011 |
| Our DFT code | r2scan+rvv10 | 500 | Al10Ta6N4Te24 | 30.143 | 19 | −234438.24504 | 6.9084 7.0835 | −0.286 | 0.0009 |
| Our DFT code | r2scan+rvv10 | 500 | Al10Ta6N4Te24 | 30.143 | 19 | −234438.23735 | 6.8885 7.1071 | −0.299 | 0.0020 |
| Our DFT code | r2scan+rvv10 | 500 | Al10Ta6N4Te24 | 29.843 | 19 | −234438.24579 | 7.0160 7.2242 | −0.208 | 0.0011 |
| Our DFT code | r2scan+rvv10 | 500 | Al10Ta6N4Te24 | 29.843 | 19 | −234438.24912 | 7.0290 7.2323 | −0.093 | 0.0011 |
| Our DFT code | r2scan+rvv10 | 500 | Al10Ta6N4Te24 | 29.843 | 19 | −234438.25227 | 7.0378 7.2357 | −0.135 | 0.0015 |
| Our DFT code | r2scan+rvv10 | 500 | Al10Ta6N4Te24 | 29.546 | 19 | −234438.25885 | 7.1574 7.3662 | 0.080 | 0.0018 |
| Our DFT code | r2scan+rvv10 | 500 | Al10Ta6N4Te24 | 30.143 | 19 | −234438.24731 | 6.8972 7.1088 | −0.245 | 0.0019 |
| Our DFT code | r2scan+rvv10 | 500 | Al10Ta6N4Te24 | 29.546 | 19 | −234438.25890 | 7.1578 7.3660 | 0.079 | 0.0019 |
| Our DFT code | r2scan+rvv10 | 500 | Al10Ta6N4Te24 | 30.143 | 19 | −234438.24726 | 6.8969 7.1091 | −0.244 | 0.0019 |
| Our DFT code | hse06 | 500 | Al10Ta6N4Te24 | 29.843 | 3 | −234159.03399 | 6.8486 7.2345 |  |  |
| Our DFT code | hse06 (U for its start only) | 500 | Al10Ta6N4Te24 | 29.843 | 3 | −234159.04261 |  |  |  |
| Our DFT code | r2scan+rvv10 | 500 | Al10Ta6N4Te24 | 29.546 | 10 | −234438.25899 | 7.1546 7.3660 |  |  |
| Our DFT code | r2scan+rvv10 | 500 | Al10Ta6N4Te24 | 29.843 | 10 | −234438.25979 | 7.0236 7.2372 |  |  |
| Our DFT code | r2scan+rvv10 | 500 | Al10Ta6N4Te24 | 30.143 | 10 | −234438.24732 | 6.8938 7.1091 |  |  |
| Our DFT code | hse06 | 500 | Al10Ta6N4Te24 | 29.546 | 3 | −234158.97584 | 7.0309 7.3329 |  |  |
| Our DFT code | hse06 | 500 | Al10Ta6N4Te24 | 29.843 | 3 | −234159.04365 | 6.9042 7.2055 |  |  |
| Our DFT code | hse06 | 500 | Al10Ta6N4Te24 | 30.143 | 3 | −234159.09921 | 6.7788 7.0788 |  |  |
